# Phonons of Cu in DFT: Na13Li5Cu4Ag2Cl24

Calculated with VASP (r²SCAN+rVV10) and phonopy.

## The displacements

| Run | Atom | Displacement (Å) | Energy above the undisplaced cell (meV) | Restoring force over displacement (eV/Å²) | Electronic steps |
| --- | --- | --- | --- | --- | --- |
| 1 | Cu 1 | 0.0000 0.0141 0.0141 | 1.58 | 7.951 | 13 |
| 2 | Cu 1 | 0.0000 −0.0141 −0.0141 | 1.59 | 7.951 | 13 |

## The run that the report quotes

```
DAV:   7    -0.284762680151E+03   -0.50650E-04   -0.25358E-04 12124   0.151E-01    0.307E-01
DAV:   8    -0.284762714338E+03   -0.34187E-04   -0.26002E-04 11364   0.131E-01    0.179E-01
DAV:   9    -0.284762711780E+03    0.25577E-05   -0.14607E-04 11484   0.113E-01    0.107E-01
DAV:  10    -0.284762710145E+03    0.16353E-05   -0.59503E-05 11156   0.650E-02    0.612E-02
DAV:  11    -0.284762707949E+03    0.21964E-05   -0.24724E-05 13476   0.451E-02    0.223E-02
DAV:  12    -0.284762708040E+03   -0.91488E-07   -0.81114E-06 10332   0.241E-02    0.936E-03
DAV:  13    -0.284762707640E+03    0.40041E-06   -0.11533E-06  5356   0.103E-02
   1 F= -.28476271E+03 E0= -.28474218E+03  d E =-.410456E-01
```

```
  FREE ENERGIE OF THE ION-ELECTRON SYSTEM (eV)
  ---------------------------------------------------
  free  energy   TOTEN  =      -284.76270764 eV

  energy  without entropy=     -284.72166208  energy(sigma->0) =     -284.74218486
 POSITION                                       TOTAL-FORCE (eV/Angst)
 -----------------------------------------------------------------------------------
      0.00000      0.01414      0.01414        -0.000000     -0.112448     -0.112448
      0.00000      1.78037      1.78037        -0.000000      0.031162      0.031162
      0.00000      3.56073      3.56073        -0.000000      0.027962      0.027962
      1.78037      0.00000      1.78037         0.016095     -0.001357      0.014137
      1.78037      1.78037      3.56073         0.000088      0.001548      0.001394
      1.78037      3.56073      5.34110        -0.015252      0.013516     -0.001123
      3.56073      0.00000      3.56073         0.015252     -0.001123      0.013516
      3.56073      1.78037      5.34110        -0.016095      0.014137     -0.001357
      3.56073      3.56073      7.12146        -0.000088      0.001394      0.001548
      1.78037      1.78037      0.00000         0.016095      0.014137     -0.001357
      1.78037      3.56073      1.78037         0.000088      0.001394      0.001548
      1.78037      5.34110      3.56073        -0.015252     -0.001123      0.013516
      3.56073      1.78037      1.78037         0.000863      0.000629      0.000629
      3.56073      3.56073      3.56073        -0.000992      0.000450      0.000450
      3.56073      5.34110      5.34110        -0.000137     -0.000724     -0.000724
      5.34110      1.78037      3.56073        -0.000000     -0.001904     -0.001772
      5.34110      3.56073      5.34110        -0.000000      0.000625     -0.000744
      5.34110      5.34110      7.12146        -0.000000     -0.000711      0.000888
      3.56073      3.56073      0.00000         0.015252      0.013516     -0.001123
      3.56073      5.34110      1.78037        -0.016095     -0.001357      0.014137
      3.56073      7.12146      3.56073        -0.000088      0.001548      0.001394
      5.34110      3.56073      1.78037        -0.000000     -0.001772     -0.001904
      5.34110      5.34110      3.56073        -0.000000     -0.000744      0.000625
      5.34110      7.12146      5.34110        -0.000000      0.000888     -0.000711
      7.12146      3.56073      3.56073         0.000992      0.000450      0.000450
      7.12146      5.34110      5.34110         0.000137     -0.000724     -0.000724
      7.12146      7.12146      7.12146        -0.000863      0.000629      0.000629
 -----------------------------------------------------------------------------------
    total drift:                                0.000001     -0.001003     -0.001004
```

## Frequencies at the wave vectors that the supercell holds, in THz

(0.000, 0.000, −0.333): 3.17 3.17 7.04

(0.000, −0.333, 0.333): 4.61 6.66 6.73

(0.000, −0.333, −0.333): 4.79 4.79 6.98

Further known sources of error: the electrons' incomplete convergence.
